# A search for the whole electrode reaction for F3-1: Ru5W3O20

Its self-consistent runs, the preliminary ones and those for corrections included. Energies and band edges depend on the cutoff and k-points, and different programs and functionals share no zero
| Program | Functional | Cutoff (eV) | Cell | Å³/atom | k-points | Energy (eV) | Pressure (GPa) | Largest force (eV/Å) |
| --- | --- | --- | --- | --- | --- | --- | --- | --- |
| VASP | r2scan+rvv10 (spin) | 500 | Ru4O10 | 10.544 | 13 | −171.80389 |  | 0.5710 |
| VASP | r2scan+rvv10 | 600 | Ru4O10 | 10.347 | 18 | −171.86504 | 0.039 | 0.0217 |
| VASP | r2scan+rvv10 (spin) | 500 | Ru4O10 | 10.347 | 31 | −171.81022 |  | 0.0680 |
| VASP | r2scan+rvv10 | 500 | Ru4O10 | 10.347 | 31 | −171.80957 |  | 0.0681 |
| VASP | r2scan+rvv10 (spin) | 500 | Ru4O10 | 10.347 | 31 | −172.20051 |  | 0.1795 |
| VASP | r2scan+rvv10 (spin) | 500 | Ru4O10 | 10.347 | 31 | −171.80950 |  | 0.0686 |
| VASP | r2scan+rvv10 (spin) | 500 | Ru4O10 | 10.347 | 31 | −171.90402 |  | 0.4392 |
| VASP | r2scan+rvv10 (spin) | 500 | Ru8O20 | 10.347 | 18 | −343.92293 |  | 0.3123 |
| VASP | r2scan+rvv10 (spin) | 600 | Ru4O10 | 10.450 | 18 | −172.28283 | 0.110 | 0.0060 |
| VASP | r2scan+rvv10 (spin) | 600 | Ru4O10 | 10.450 | 104 | −172.28425 | 0.040 | 0.0164 |
| VASP | r2scan+rvv10 (spin) | 500 | Ru2O4 | 10.396 | 15 | −80.16348 |  | 0.1386 |
| VASP | r2scan+rvv10 | 600 | Ru2O4 | 10.327 | 24 | −80.19025 | −0.016 | 0.0177 |
| VASP | r2scan+rvv10 (spin) | 500 | Ru2O4 | 10.327 | 33 | −80.16431 |  | 0.0301 |
| VASP | r2scan+rvv10 | 500 | Ru2O4 | 10.327 | 33 | −80.16432 |  | 0.0307 |
| VASP | r2scan+rvv10 (spin) | 500 | Ru2O4 | 10.327 | 33 | −80.23112 |  | 0.1119 |
| VASP | r2scan+rvv10 (spin) | 500 | Ru4O8 | 10.327 | 18 | −160.34612 |  | 0.3556 |
| VASP | r2scan+rvv10 (spin) | 500 | Ru4O8 | 10.327 | 32 | −160.32042 |  | 0.1980 |
| VASP | r2scan+rvv10 (spin) | 500 | Ru4O8 | 10.327 | 17 | −160.34830 |  | 0.3839 |
| VASP | r2scan+rvv10 (spin) | 600 | Ru4O8 | 10.333 | 13 | −160.41010 | 0.024 | 0.0029 |
| VASP | r2scan+rvv10 (spin) | 600 | Ru4O8 | 10.324 | 13 | −160.40806 | −0.024 | 0.0008 |
| VASP | r2scan+rvv10 (spin) | 600 | Ru2O4 | 10.422 | 24 | −80.24957 | 0.023 | 0.0257 |
| VASP | r2scan+rvv10 (spin) | 600 | Ru2O4 | 10.422 | 84 | −80.25477 | −0.007 | 0.0274 |
| VASP | r2scan+rvv10 (spin) | 500 | W8O24 | 13.453 | 10 | −637.95511 |  | 0.4422 |
| VASP | r2scan+rvv10 | 600 | W8O24 | 12.763 | 6 | −638.16627 | −0.045 | 0.0142 |
| VASP | r2scan+rvv10 | 600 | W8O24 | 12.763 | 26 | −638.22360 | −0.052 | 0.0675 |
| VASP | r2scan+rvv10 (spin) | 500 | Li2O1 | 7.961 | 16 | −19.90133 |  | 0.0000 |
| VASP | r2scan+rvv10 | 600 | Li2O1 | 7.968 | 10 | −19.90801 | 0.002 | 0.0000 |
| VASP | r2scan+rvv10 | 600 | Li2O1 | 7.968 | 35 | −19.90823 | 0.003 | 0.0000 |
| VASP | r2scan+rvv10 (spin) | 500 | Li1Ru2W1 | 13.583 | 10 | −107.01094 |  | 0.0000 |
| VASP | r2scan+rvv10 | 600 | Li1Ru2W1 | 13.424 | 10 | −107.04863 | 0.095 | 0.0000 |
| VASP | r2scan+rvv10 (spin) | 500 | Li1Ru2W1 | 13.424 | 22 | −107.01282 |  | 0.0000 |
| VASP | r2scan+rvv10 | 500 | Li1Ru2W1 | 13.424 | 22 | −107.01282 |  | 0.0000 |
| VASP | r2scan+rvv10 | 600 | Li1Ru2W1 | 13.424 | 73 | −107.05234 | −0.214 | 0.0000 |
| VASP | r2scan+rvv10 (spin) | 500 | W1 | 15.936 | 20 | −53.06395 |  | 0.0000 |
| VASP | r2scan+rvv10 | 600 | W1 | 15.806 | 56 | −53.12511 | 0.123 | 0.0000 |
| VASP | r2scan+rvv10 (spin) | 500 | W1 | 15.806 | 104 | −53.12903 |  | 0.0000 |
| VASP | r2scan+rvv10 | 500 | W1 | 15.806 | 104 | −53.12903 |  | 0.0000 |
| VASP | r2scan+rvv10 | 600 | W1 | 15.806 | 220 | −53.14723 | −0.323 | 0.0000 |
| VASP | r2scan+rvv10 (spin) | 500 | Ru6W2 | 13.992 | 12 | −255.70202 |  | 0.0340 |
| VASP | r2scan+rvv10 | 600 | Ru6W2 | 13.948 | 12 | −255.78856 | 0.141 | 0.0124 |
| VASP | r2scan+rvv10 (spin) | 500 | Ru6W2 | 13.948 | 35 | −255.77101 |  | 0.0852 |
| VASP | r2scan+rvv10 | 500 | Ru6W2 | 13.948 | 35 | −255.77101 |  | 0.0895 |
| VASP | r2scan+rvv10 | 600 | Ru6W2 | 13.948 | 50 | −255.84736 | 0.114 | 0.0699 |
